# A search for hops corrected by DFT for S1: Ba5VSe4N2

Its self-consistent runs
| Program | Functional | Cutoff (eV) | Cell | Å³/atom | k-points | Energy (eV) | Pressure (GPa) | Largest force (eV/Å) |
| --- | --- | --- | --- | --- | --- | --- | --- | --- |
| VASP | r2scan+rvv10 (spin, charge -2) | 600 | Ba19V4N8Se16 | 30.251 | 4 | −961.13100 | 1.161 | 0.7307 |
| VASP | r2scan+rvv10 (spin, charge -2) | 600 | Ba19V4N8Se16 | 30.251 | 4 | −961.38094 | 1.104 | 0.3134 |
| VASP | r2scan+rvv10 (spin, charge -2) | 600 | Ba19V4N8Se16 | 30.251 | 4 | −961.44684 | 1.147 | 0.1221 |
| VASP | r2scan+rvv10 (spin, charge -2) | 600 | Ba19V4N8Se16 | 30.251 | 4 | −960.55100 | 1.731 | 0.8121 |
| VASP | r2scan+rvv10 (spin, charge -2) | 600 | Ba19V4N8Se16 | 30.251 | 4 | −960.81434 | 1.578 | 0.2892 |
| VASP | r2scan+rvv10 (spin, charge -2) | 600 | Ba19V4N8Se16 | 30.251 | 4 | −960.81282 | 1.491 | 0.2276 |
| VASP | r2scan+rvv10 (spin, charge -2) | 600 | Ba19V4N8Se16 | 30.251 | 4 | −960.83880 | 1.559 | 0.0608 |
| VASP | r2scan+rvv10 (spin, charge -2) | 600 | Ba19V4N8Se16 | 30.251 | 4 | −960.48809 | 1.643 | 0.9065 |
| VASP | r2scan+rvv10 (spin, charge -2) | 600 | Ba19V4N8Se16 | 30.251 | 4 | −960.80910 | 1.489 | 0.1406 |
| VASP | r2scan+rvv10 (spin, charge -2) | 600 | Ba19V4N8Se16 | 30.251 | 4 | −960.81364 | 1.519 | 0.1304 |
| VASP | r2scan+rvv10 (spin, charge -2) | 600 | Ba19V4N8Se16 | 30.251 | 4 | −960.45407 | 1.553 | 0.7964 |
| VASP | r2scan+rvv10 (spin, charge -2) | 600 | Ba19V4N8Se16 | 30.251 | 4 | −960.77963 | 1.384 | 0.1459 |
| VASP | r2scan+rvv10 (spin, charge -2) | 600 | Ba19V4N8Se16 | 30.251 | 4 | −960.79039 | 1.364 | 0.1440 |
| VASP | r2scan+rvv10 (spin, charge -2) | 600 | Ba19V4N8Se16 | 30.251 | 4 | −960.76557 | 1.327 | 0.1774 |
| VASP | r2scan+rvv10 (spin, charge -2) | 600 | Ba19V4N8Se16 | 30.251 | 4 | −960.71870 | 1.356 | 0.1650 |
| VASP | r2scan+rvv10 (spin, charge -2) | 600 | Ba19V4N8Se16 | 30.251 | 4 | −960.64562 | 1.322 | 0.2055 |
| VASP | r2scan+rvv10 (spin, charge -2) | 600 | Ba19V4N8Se16 | 30.251 | 4 | −960.54487 | 1.305 | 0.2681 |
| VASP | r2scan+rvv10 (spin, charge -2) | 600 | Ba19V4N8Se16 | 30.251 | 4 | −960.42472 | 1.319 | 0.4596 |
| VASP | r2scan+rvv10 (spin, charge -2) | 600 | Ba19V4N8Se16 | 30.251 | 4 | −960.25221 | 1.292 | 0.3986 |
| VASP | r2scan+rvv10 (spin, charge -2) | 600 | Ba19V4N8Se16 | 30.251 | 4 | −960.19559 | 1.300 | 0.3071 |
| VASP | r2scan+rvv10 (spin, charge -2) | 600 | Ba19V4N8Se16 | 30.251 | 4 | −959.92662 | 1.391 | 0.2516 |
